# More states and competing phases in DFT: SmMgScInF11

DFT here is VASP in r²SCAN+rVV10.

Sm2MgSc2In2F20, as DFT relaxed it:
P1; a 6.777, b 9.130, c 11.561, α 101.2, β 90.2, γ 90.3
Sm 0.087 0.468 0.362
Sm 0.080 0.115 0.849
Sm 0.589 0.971 0.362
Sm 0.586 0.617 0.850
Mg 0.099 0.294 0.609
Mg 0.570 0.794 0.608
Sc 0.066 0.570 0.025
Sc 0.080 0.705 0.738
Sc 0.604 0.073 0.025
Sc 0.589 0.209 0.738
In 0.608 0.512 0.183
In 0.080 0.876 0.478
In 0.063 0.010 0.181
In 0.591 0.381 0.479
F 0.330 0.542 0.103
F 0.955 0.493 0.170
F 0.051 0.228 0.269
F 0.282 0.355 0.491
F 0.112 0.704 0.336
F 0.894 0.226 0.710
F 0.107 0.101 0.515
F 0.923 0.612 0.868
F 0.138 0.490 0.699
F 0.086 0.875 0.875
F 0.046 0.787 0.103
F 0.723 0.592 0.037
F 0.752 0.483 0.346
F 0.397 0.445 0.298
F 0.077 0.663 0.546
F 0.902 0.370 0.508
F 0.595 0.423 0.673
F 0.774 0.718 0.706
F 0.063 0.358 0.941
F 0.273 0.633 0.911
F 0.948 0.091 0.037
F 0.339 0.044 0.101
F 0.603 0.731 0.268
F 0.769 0.860 0.503
F 0.597 0.209 0.337
F 0.382 0.732 0.723
F 0.522 0.602 0.516
F 0.396 0.124 0.906
F 0.563 0.991 0.700
F 0.563 0.379 0.875
F 0.626 0.289 0.103
F 0.712 0.993 0.169
F 0.278 0.963 0.302
F 0.921 0.957 0.335
F 0.592 0.166 0.546
F 0.389 0.870 0.497
F 0.076 0.919 0.673
F 0.287 0.220 0.717
F 0.617 0.861 0.939
F 0.746 0.128 0.875
Sm has 8 F at 2.21–2.49 Å; Mg has 6 F at 1.89–2.00 Å; Sc has 7 F at 1.96–2.34 Å; In has 7 F at 2.02–2.39 Å.

The relaxation of Sm2MgSc2In2F20 on the coarser k-mesh, printed by the script:
step   energy/eV  volume/Å³  force/(eV/Å)  pressure/GPa  cycles
   1  -589.56655    701.843        0.2631         0.648      11
   2  -589.61846    700.579        0.0665        -0.023      13
   3  -589.62354    701.282        0.0444         0.105      14
   4  -589.62634    701.556        0.0228        -0.113      20

VASP's OSZICAR for Sm2MgSc2In2F20, on the final 4×3×2 k-mesh:
       N       E                     dE             d eps       ncg     rms          rms(c)
DAV:   1    -0.589827212547E+03   -0.58983E+03   -0.85637E+00 14610   0.191E+01    0.373E+00
DAV:   2    -0.589643760130E+03    0.18345E+00   -0.13326E+00 14985   0.880E+00    0.225E+00
DAV:   3    -0.589633576232E+03    0.10184E-01   -0.23165E-01 15960   0.336E+00    0.190E+00
DAV:   4    -0.589633571296E+03    0.49359E-05   -0.35582E-02 15930   0.175E+00    0.121E+00
DAV:   5    -0.589633568123E+03    0.31727E-05   -0.10306E-02 15870   0.978E-01    0.246E-01
DAV:   6    -0.589632969825E+03    0.59830E-03   -0.50185E-03 15300   0.679E-01    0.144E-01
DAV:   7    -0.589632917681E+03    0.52144E-04   -0.71993E-04 15675   0.207E-01    0.643E-02
DAV:   8    -0.589632834074E+03    0.83607E-04   -0.52177E-05  8340   0.130E-01    0.161E-02
DAV:   9    -0.589632819412E+03    0.14662E-04   -0.19109E-04 11085   0.106E-01    0.400E-02
DAV:  10    -0.589632826799E+03   -0.73871E-05   -0.14025E-04 12195   0.801E-02
   1 F= -.58963283E+03 E0= -.58963283E+03  d E =-.227293E-52

MgInF5, as DFT relaxed it:
C2/c; a 8.625, b 6.347, c 7.241, α 90.0, β 114.4, γ 90.0
Mg 4a 0.000 0.000 0.000
In 4e 0.000 0.553 0.750
F 8f 0.255 0.544 0.867
F 8f 0.981 0.310 0.537
F 4e 0.000 0.893 0.750
Mg has 6 F at 1.93–2.00 Å; In has 7 F at 2.01–2.32 Å.

The relaxation of MgInF5 on the coarser k-mesh, printed by the script:
step   energy/eV  volume/Å³  force/(eV/Å)  pressure/GPa  cycles
   1  -126.23571    182.912        0.0188        -1.243      11
   2  -126.24628    180.513        0.0064        -0.065      13

VASP's OSZICAR for MgInF5, on the final 5×5×4 k-mesh:
       N       E                     dE             d eps       ncg     rms          rms(c)
DAV:   1    -0.126420363296E+03   -0.12642E+03   -0.24134E+00  8568   0.248E+01    0.445E+00
DAV:   2    -0.126243919647E+03    0.17644E+00   -0.54558E-01  8960   0.188E+01    0.167E+00
DAV:   3    -0.126245965304E+03   -0.20457E-02   -0.83724E-02  9224   0.287E+00    0.195E+00
DAV:   4    -0.126247014775E+03   -0.10495E-02   -0.54017E-03  9160   0.161E+00    0.290E+00
DAV:   5    -0.126246239995E+03    0.77478E-03   -0.97718E-03  8960   0.310E+00    0.596E-01
DAV:   6    -0.126246238164E+03    0.18310E-05   -0.58453E-04  8632   0.198E-01    0.359E-01
DAV:   7    -0.126246228998E+03    0.91661E-05   -0.36335E-05  5936   0.160E-01    0.243E-01
DAV:   8    -0.126246214019E+03    0.14979E-04   -0.19040E-05  5944   0.217E-01    0.472E-02
DAV:   9    -0.126246211955E+03    0.20637E-05   -0.39350E-05  5696   0.619E-02
   1 F= -.12624621E+03 E0= -.12624621E+03  d E =-.670372E-16

MgIn2F8, as DFT relaxed it:
C2/m; a 8.794, b 6.624, c 4.760, α 90.0, β 106.4, γ 90.0
Mg 2a 0.000 0.000 0.000
In 4i 0.822 0.500 0.581
F 8j 0.855 0.805 0.731
F 4i 0.643 0.500 0.769
F 4i 0.928 0.500 0.230
Mg has 6 F at 1.89–2.00 Å; In has 7 F at 2.02–2.24 Å.

The relaxation of MgIn2F8 on the coarser k-mesh, printed by the script:
step   energy/eV  volume/Å³  force/(eV/Å)  pressure/GPa  cycles
   1  -105.05975    137.355         0.055        -1.469      11
   2  -105.08826    134.616        0.0799        -0.048      10
   3  -105.09727    133.496        0.1385        -0.479      12
   4    -105.098    132.389        0.0401         0.444      11
   5  -105.10004    132.989        0.0065             0      17

VASP's OSZICAR for MgIn2F8, on the final 5×5×5 k-mesh:
       N       E                     dE             d eps       ncg     rms          rms(c)
DAV:   1    -0.105198821471E+03   -0.10520E+03   -0.17715E+00  8808   0.184E+01    0.332E+00
DAV:   2    -0.105098109129E+03    0.10071E+00   -0.31542E-01  9088   0.150E+01    0.157E+00
DAV:   3    -0.105099965378E+03   -0.18562E-02   -0.56054E-02  9360   0.257E+00    0.175E+00
DAV:   4    -0.105100586011E+03   -0.62063E-03   -0.35613E-03  9048   0.167E+00    0.255E+00
DAV:   5    -0.105100402970E+03    0.18304E-03   -0.68778E-03  8728   0.306E+00    0.451E-01
DAV:   6    -0.105100444159E+03   -0.41189E-04   -0.60695E-04  9360   0.219E-01    0.265E-01
DAV:   7    -0.105100443299E+03    0.85992E-06   -0.10037E-05  5512   0.719E-02
   1 F= -.10510044E+03 E0= -.10510044E+03  d E =-.224981E-33
